# Thermal expansion and heat capacity: Be6Si2SeCl24, polymorph S12

The nominal charges in Be6Si2SeCl24 are Be +2, Si +4, Se +4 and Cl -1.

The phonons here are calculated in the learned interatomic potential that was used for the structure search.

## Polymorph S12

The structure (P1, 33 atoms) was taken from DFT and relaxed again in the learned potential, since phonons need a structure at rest in the forces that are used. Its volume went from 24.952 to 25.029 Å³ per atom, a change of 0.3%, and the furthest that an atom moved within the cell was 0.113 Å. The conventional cell is then a = 6.148, b = 11.881 and c = 12.192 Å, with α = 71.7°, β = 79.2° and γ = 80.9°.

The force constants come from moving each of the 33 atoms of the primitive cell by ±0.02 Å along three axes, in a supercell of 1584 atoms. On a mesh of 12×6×6 wave vectors, which avoids Γ, the frequencies reach 21.85 THz and average 7.77 THz. As interpolated, the lowest is imaginary, at 0.20i THz, and the 0.03% of the modes that are imaginary or under 0.1 THz are left out of every sum.



The harmonic modes give the following.

| T (K) | Heat capacity at a fixed cell (J/(K mol of atoms)) | Vibrational entropy (J/(K mol of atoms)) |
| --- | --- | --- |
| 50 | 7.78 | 6.36 |
| 100 | 12.78 | 13.44 |
| 150 | 15.97 | 19.26 |
| 200 | 18.22 | 24.18 |
| 250 | 19.84 | 28.43 |
| 300 | 20.99 | 32.16 |
| 350 | 21.82 | 35.46 |
| 400 | 22.43 | 38.41 |
| 450 | 22.88 | 41.08 |
| 500 | 23.23 | 43.51 |
| 600 | 23.71 | 47.79 |
| 700 | 24.01 | 51.47 |
| 800 | 24.22 | 54.70 |
| 900 | 24.36 | 57.56 |
| 1000 | 24.47 | 60.13 |

As a test, six supercells were drawn from the harmonic phonons' own distribution of displacements, with zero-point motion. This is the rms force that the harmonic constants miss in them, as a share of the whole, at the first of 100, 300 and 600 K where it passes 40%. The test's supercell is smaller than the phonons', and has harmonic constants of its own. A large share need not shift an element's mean frequency much.

| T (K) | All atoms of S12 | Be | Si | Cl | Se |
| --- | --- | --- | --- | --- | --- |
| 300 | 40% | 29% | 30% | 46% | 33% |
| 600 | 65% | 38% | 47% | 73% | 61% |

Polymorph S12's thermal expansion couldn't be calculated. To first order, warming to 300 K would strain it by 1.8% in the mean and 3.7% along one direction, and that theory is used only up to 1.7% and 3%. On the 12×6×6 mesh that gives the expansion, which can miss softer modes between its points, its lowest interpolated branch reaches 0.20i THz, and so soft a branch can make the strains from warming far too large. With the force constants interpolated between the supercell's own wave vectors, S12 has imaginary modes down to 0.24i THz, which are left out of any sum that meets them. At q = (−1/18, −1/18, 1/9) in the conventional cell's reciprocal axes, interpolation gives 0.24i THz, and a supercell that holds that wave vector gives 0.21 THz. So that mode is an artefact of the interpolation. In S12 65% of the rms force at 600 K isn't harmonic, so its values at that temperature and above are rough. For Cl in S12 46% of the rms force isn't harmonic at 300 K, so that element's motion is rough from there. No separate long-range electric term is added to the phonons, so the splitting of longitudinal from transverse optical modes is missing at Γ and rough near it. Values above room temperature assume that the phase survives.
